# HSE06 under pressure for F3-1: Na4MnSiPt2Pb4CSeF36

Its self-consistent runs, the preliminary ones and those for corrections included. Energies and band edges depend on the cutoff and k-points, and different programs and functionals share no zero. A gap that is reported also takes in k-points off these meshes
| Program | Functional | Cutoff (eV) | Cell | Å³/atom | k-points | Energy (eV) | Band edges on its mesh (eV) | Pressure (GPa) | Largest force (eV/Å) |
| --- | --- | --- | --- | --- | --- | --- | --- | --- | --- |
| Our DFT code | r2scan+rvv10 (spin) | 500 | Na4Pb4Mn1Pt2Si1C1Se1F36 | 13.912 | 31 | −118116.06816 | 2.9799 5.5503 | 0.002 | 0.0025 |
| Our DFT code | r2scan+rvv10 (spin) | 500 | Na4Pb4Mn1Pt2Si1C1Se1F36 | 14.052 | 31 | −118116.05410 | 2.8826 5.4305 | −0.333 | 0.0022 |
| Our DFT code | r2scan+rvv10 (spin) | 500 | Na4Pb4Mn1Pt2Si1C1Se1F36 | 14.052 | 31 | −118116.05657 | 2.8781 5.4291 | −0.302 | 0.0011 |
| Our DFT code | r2scan+rvv10 (spin) | 500 | Na4Pb4Mn1Pt2Si1C1Se1F36 | 14.052 | 31 | −118116.05698 | 2.8717 5.4434 | −0.338 | 0.0014 |
| Our DFT code | r2scan+rvv10 (spin) | 500 | Na4Pb4Mn1Pt2Si1C1Se1F36 | 13.912 | 31 | −118116.06047 | 2.9826 5.5446 | −0.018 | 0.0019 |
| Our DFT code | r2scan+rvv10 (spin) | 500 | Na4Pb4Mn1Pt2Si1C1Se1F36 | 13.912 | 31 | −118116.06570 | 2.9868 5.5531 | −0.000 | 0.0016 |
| Our DFT code | r2scan+rvv10 (spin) | 500 | Na4Pb4Mn1Pt2Si1C1Se1F36 | 13.912 | 31 | −118116.06354 | 2.9802 5.5499 | −0.013 | 0.0011 |
| Our DFT code | r2scan+rvv10 (spin) | 500 | Na4Pb4Mn1Pt2Si1C1Se1F36 | 13.637 | 31 | −118116.03818 | 3.1958 5.7877 | 0.714 | 0.0017 |
| Our DFT code | r2scan+rvv10 (spin) | 500 | Na4Pb4Mn1Pt2Si1C1Se1F36 | 14.193 | 31 | −118116.04028 | 2.7764 5.3191 | −0.622 | 0.0014 |
| Our DFT code | r2scan+rvv10 (spin) | 500 | Na4Pb4Mn1Pt2Si1C1Se1F36 | 13.637 | 31 | −118116.03825 | 3.1961 5.7876 | 0.713 | 0.0017 |
| Our DFT code | r2scan+rvv10 (spin) | 500 | Na4Pb4Mn1Pt2Si1C1Se1F36 | 14.193 | 31 | −118116.04023 | 2.7763 5.3192 | −0.623 | 0.0015 |
| Our DFT code | hse06 (spin) | 500 | Na4Pb4Mn1Pt2Si1C1Se1F36 | 13.912 | 6 | −117996.86971 | 2.1252 5.8791 |  |  |
| Our DFT code | r2scan+rvv10 (spin) | 500 | Na4Pb4Mn1Pt2Si1C1Se1F36 | 13.637 | 31 | −118116.03825 | 3.1961 5.7877 |  |  |
| Our DFT code | r2scan+rvv10 (spin) | 500 | Na4Pb4Mn1Pt2Si1C1Se1F36 | 13.912 | 31 | −118116.06816 | 2.9799 5.5503 |  |  |
| Our DFT code | r2scan+rvv10 (spin) | 500 | Na4Pb4Mn1Pt2Si1C1Se1F36 | 14.193 | 31 | −118116.04023 | 2.7763 5.3192 |  |  |
| Our DFT code | hse06 (spin) | 500 | Na4Pb4Mn1Pt2Si1C1Se1F36 | 13.637 | 6 | −117996.64277 | 2.4027 6.1347 |  |  |
| Our DFT code | hse06 (spin) | 500 | Na4Pb4Mn1Pt2Si1C1Se1F36 | 13.912 | 6 | −117996.88986 | 2.1352 5.8961 |  |  |
| Our DFT code | hse06 (spin) | 500 | Na4Pb4Mn1Pt2Si1C1Se1F36 | 14.193 | 6 | −117997.07461 | 1.8764 5.6636 |  |  |
